# The study of a defect for F1-1: Mg5Zn8Sn5O4F28

Its self-consistent runs, the preliminary ones and those for corrections included. Energies and band edges depend on the cutoff and k-points, and different programs and functionals share no zero. A gap that is reported also takes in k-points off these meshes
| Program | Functional | Cutoff (eV) | Cell | Å³/atom | k-points | Energy (eV) | Band edges on its mesh (eV) | Pressure (GPa) | Largest force (eV/Å) |
| --- | --- | --- | --- | --- | --- | --- | --- | --- | --- |
| Our DFT code | r2scan+rvv10 | 500 | Mg5Zn8Sn5O4F28 | 12.729 | 12 | −91390.11105 | 5.9518 9.1287 | −0.082 | 0.0971 |
| Our DFT code | r2scan+rvv10 | 500 | Mg5Zn8Sn5O4F28 | 12.740 | 12 | −91390.11860 | 5.9579 9.1394 | 0.000 | 0.0046 |
| Our DFT code | r2scan+rvv10 | 500 | Mg5Zn8Sn5O4F28 | 12.740 | 37 | −91390.11863 | 5.9555 9.1800 | 0.001 | 0.0046 |
| Our DFT code | r2scan (the frozen core as stored) | 500 | Mg5Zn8Sn5O4F28 | 12.740 | 12 | −91421.50005 | 5.9793 9.2031 | 1.157 | 0.0150 |
| Our DFT code | r2scan (the frozen core as stored) | 500 | Mg5Zn8Sn5O4F28 | 12.740 | 37 | −91421.50008 | 5.9770 9.2431 | 1.157 | 0.0150 |
| Our DFT code | r2scan (the frozen core as stored) | 500 | Mg5Zn8Sn5O4F28 | 12.740 | 37 | −91421.50008 | 5.9770 9.2431 |  |  |
| Our DFT code | hse06 (the frozen core as stored) | 500 | Mg5Zn8Sn5O4F28 | 12.740 | 6 | −91248.47386 | 5.5936 9.5102 |  |  |
| Our DFT code | r2scan (the frozen core as stored) | 500 | Mg5Zn8Sn5O4F28 | 12.740 | 23 | −91421.50008 | 5.9755 9.2667 | 1.157 | 0.0150 |
| VASP | r2scan | 420 | Mg5Zn8Sn5O4F28 | 12.740 | 23 | −461.93216 |  | −3.531 | 0.1855 |
| VASP | r2scan+rvv10 | 420 | Mg5Zn8Sn5O4F28 | 12.740 | 23 | −448.90199 |  | −4.658 | 0.2042 |
| Our DFT code | r2scan | 500 | Mg5Zn8Sn5O4F28 | 12.740 | 12 | −91421.50224 | 5.9811 9.2039 | 1.165 | 0.0169 |
| Our DFT code | r2scan | 500 | Mg5Zn8Sn5O4F28 | 12.740 | 37 | −91421.50228 | 5.9788 9.2438 | 1.165 | 0.0169 |
| Our DFT code | r2scan | 500 | Mg5Zn8Sn5O4F28 | 12.740 | 12 | −91421.50224 | 5.9811 9.2039 |  |  |
| VASP | r2scan+rvv10 | 420 | Mg2 | 22.578 | 105 | −8.04282 |  | −0.419 | 0.0000 |
| VASP | r2scan+rvv10 (spin) | 420 | O2 | 764.940 | 1 | −11.34130 |  | −0.025 | 1.5171 |
| VASP | r2scan+rvv10 | 420 | Sn2 | 35.394 | 35 | −48.67531 |  | −0.594 | 0.0000 |
| VASP | r2scan+rvv10 | 420 | Zn2 | 14.347 | 150 | −17.13515 |  | −1.587 | 0.0000 |
| Our DFT code | r2scan+rvv10 (spin) | 500 | Mg2F4 | 10.794 | 24 | −7101.04069 | 1.8489 9.8710 | −0.503 | 0.0111 |
| Our DFT code | r2scan+rvv10 | 500 | Mg2F4 | 10.754 | 18 | −7101.04111 | 1.8852 9.9327 | −0.095 | 0.0041 |
| Our DFT code | r2scan+rvv10 | 500 | Mg2F4 | 10.754 | 70 | −7101.04113 | 1.8852 9.9327 | −0.094 | 0.0041 |
| Our DFT code | r2scan+rvv10 (spin) | 500 | Sn8F16 | 18.086 | 9 | −61255.21516 | 4.3011 7.9203 | −1.739 | 0.1074 |
| Our DFT code | r2scan+rvv10 | 500 | Sn8F16 | 16.646 | 9 | −61255.41915 | 5.3893 8.7202 | −0.078 | 0.0292 |
| Our DFT code | r2scan+rvv10 | 500 | Sn8F16 | 16.646 | 40 | −61255.41908 | 5.4492 8.7203 | −0.077 | 0.0293 |
| Our DFT code | r2scan+rvv10 (spin) | 500 | Zn2F4 | 11.515 | 24 | −9890.69301 | 3.2801 7.4971 | −1.147 | 0.0054 |
| Our DFT code | r2scan+rvv10 | 500 | Zn2F4 | 11.397 | 18 | −9890.69553 | 3.4540 7.6770 | 0.060 | 0.0053 |
| Our DFT code | r2scan+rvv10 | 500 | Zn2F4 | 11.397 | 69 | −9890.69556 | 3.4540 7.6770 | 0.060 | 0.0053 |
| Our DFT code | r2scan+rvv10 (spin) | 500 | Sn2O4 | 12.091 | 24 | −14347.62643 | 8.8594 10.6065 | −1.391 | 0.0435 |
| Our DFT code | r2scan+rvv10 | 500 | Sn2O4 | 11.988 | 15 | −14347.62796 | 8.9892 10.8200 | 0.239 | 0.0072 |
| Our DFT code | r2scan+rvv10 | 500 | Sn2O4 | 11.988 | 64 | −14347.62941 | 8.9886 10.8198 | 0.264 | 0.0081 |
| Our DFT code | r2scan+rvv10 (spin) | 500 | Sn4F8 | 16.429 | 16 | −30627.77489 | 5.8311 9.0410 | −0.020 | 0.0038 |
| Our DFT code | r2scan+rvv10 | 500 | Sn4F8 | 16.429 | 12 | −30627.77484 | 5.8311 9.0410 | −0.019 | 0.0039 |
| Our DFT code | r2scan+rvv10 | 500 | Sn4F8 | 16.429 | 45 | −30627.77507 | 5.8311 9.0410 | −0.020 | 0.0038 |

Its other runs
| Program | Run | Functional | Cutoff or basis | Atoms | k-mesh | Charge | Energy (eV) | Levels round the gap (eV) |
| --- | --- | --- | --- | --- | --- | --- | --- | --- |
| VASP | supercell | pbesol | 420 eV | 100 | one point |  | −484.39668 | 1.663 1.688 4.607 4.677 |
| VASP | supercell | pbesol | 420 eV | 99 | one point | +1 | −481.16512 | 1.498 1.593 4.250 4.528 |
| VASP | supercell | pbesol | 420 eV | 99 | one point | +1 | −480.94928 | 1.535 1.625 4.443 4.545 |
| VASP | supercell | pbesol | 420 eV | 99 | one point | +1 | −480.55247 | 1.678 1.708 4.503 4.594 |
| VASP | supercell | pbesol | 420 eV | 99 | one point | -1 | −474.60607 | 1.707 2.864 4.285 4.556 |
| VASP | supercell | pbesol | 420 eV | 99 | one point | -1 | −474.60896 | 1.744 2.756 4.324 4.566 |
| VASP | supercell | pbesol | 420 eV | 99 | one point | -1 | −474.60738 | 1.757 2.744 4.319 4.563 |
| VASP | supercell | pbesol | 420 eV | 99 | one point | -3 | −467.74384 | 2.556 3.226 4.391 4.547 |
| VASP | supercell | pbesol | 420 eV | 99 | one point | -3 | −467.74583 | 2.538 3.214 4.398 4.553 |
| VASP | supercell | pbesol | 420 eV | 99 | one point | -3 | −467.74684 | 2.543 3.209 4.394 4.552 |
| VASP | supercell | pbesol | 420 eV | 99 | one point | -1 | −474.59483 | 1.665 2.645 3.779 4.482 |
| VASP | supercell | pbesol | 420 eV | 99 | one point | -2 | −471.14555 | 2.508 3.152 4.407 4.591; 1.601 2.614 3.604 4.450 |
| VASP | supercell | pbesol | 420 eV | 99 | one point | -2 | −471.14472 | 2.495 3.139 4.406 4.587; 1.604 2.601 3.590 4.451 |
| VASP | supercell | pbesol | 420 eV | 99 | one point | -2 | −471.14538 | 2.503 3.145 4.402 4.586; 1.593 2.609 3.598 4.446 |
| VASP | supercell | pbesol | 420 eV | 99 | one point |  | −477.69647 | 1.637 2.699 4.297 4.572; 1.442 1.642 3.405 4.363 |
| VASP | supercell | pbesol | 420 eV | 99 | one point |  | −477.69835 | 1.635 2.696 4.307 4.575; 1.455 1.640 3.394 4.373 |
| VASP | supercell | pbesol | 420 eV | 99 | one point |  | −477.69794 | 1.652 2.705 4.311 4.579; 1.448 1.657 3.410 4.375 |
| VASP | supercell | r2scan+rvv10 | 420 eV | 100 | one point |  | −897.79042 | 2.020 2.046 5.310 5.524 |
| VASP | supercell | r2scan+rvv10 | 420 eV | 99 | one point | +1 | −893.84768 | 1.870 1.903 4.953 5.277 |
| VASP | supercell | r2scan+rvv10 | 420 eV | 99 | one point | -1 | −886.21697 | 2.102 3.150 5.027 5.406 |
| VASP | supercell | r2scan+rvv10 | 420 eV | 99 | one point | -3 | −878.35701 | 2.957 3.583 5.156 5.294 |
| VASP | supercell | r2scan+rvv10 | 420 eV | 99 | one point | -2 | −882.26942 | 2.954 3.421 5.171 5.344; 1.940 3.055 4.332 5.242 |
| VASP | supercell | r2scan+rvv10 | 420 eV | 99 | one point |  | −889.89930 | 2.014 2.924 5.030 5.401; 1.818 2.019 4.151 5.102 |
| VASP | supercell | pbesol | 420 eV | 100 | one point |  | −484.39488 | 1.666 1.692 4.599 4.675 |
| VASP | supercell | r2scan+rvv10 | 420 eV | 99 | one point | +1 | −892.48545 | 1.557 2.082 2.422 4.637 |
